# A comparison of methods: CsRbZn3AuH9 (part 2 of 2)

The nominal charges in CsRbZn3AuH9 are Cs +1, Rb +1, Zn +2, Au +1 and H -1.

VASP's OUTCAR for polymorph S12, relaxed in r2SCAN+rVV10
  FREE ENERGIE OF THE ION-ELECTRON SYSTEM (eV)
  ---------------------------------------------------
  free  energy   TOTEN  =      -599.24909340 eV
  energy  without entropy=     -599.24909340  energy(sigma->0) =     -599.24909340
  in kB      -0.41065     0.18866    -0.57678    -0.28668     0.23865    -0.00039
  external pressure =       -0.27 kB  Pullay stress =        0.00 kB
 VOLUME and BASIS-vectors are now :
 -----------------------------------------------------------------------------
  energy-cutoff  :      600.00
  volume of cell :      931.50
      direct lattice vectors                 reciprocal lattice vectors
     7.987833123  0.035731655 -0.006678594     0.125336451 -0.034197674 -0.008278053
     2.392075159  8.766005212  0.004496236    -0.000518609  0.114223265 -0.009159508
     1.172550407  1.073376784 13.319111437     0.000063022 -0.000055707  0.075079025
  length of vectors
     7.987915833  9.086522501 13.413640134     0.130181539  0.114591098  0.075079072

VASP's OUTCAR for polymorph S20, relaxed in r2SCAN+D3(BJ)
  FREE ENERGIE OF THE ION-ELECTRON SYSTEM (eV)
  ---------------------------------------------------
  free  energy   TOTEN  =      -614.42026863 eV
  energy  without entropy=     -614.42026863  energy(sigma->0) =     -614.42026863
 Edisp (eV)   -3.71915
  in kB      -2.33636    -2.12257    -2.81275    -0.10138     0.25044     0.04375
  external pressure =       -2.42 kB  Pullay stress =        0.00 kB
 VOLUME and BASIS-vectors are now :
 -----------------------------------------------------------------------------
  energy-cutoff  :      600.00
  volume of cell :      946.37
      direct lattice vectors                 reciprocal lattice vectors
     8.103718347  0.000376059 -0.006842275     0.123398528 -0.031938750 -0.003667401
     2.285772805  8.831534837 -0.001957741    -0.000014276  0.113231928 -0.010685167
     0.715967777  1.247876029 13.222926748     0.000063851  0.000000238  0.075622743
  length of vectors
     8.103721244  9.122541791 13.300962229     0.127517569  0.113734966  0.075622770

VASP's OUTCAR for polymorph S20, relaxed in r2SCAN+D4
  FREE ENERGIE OF THE ION-ELECTRON SYSTEM (eV)
  ---------------------------------------------------
  free  energy   TOTEN  =      -613.68213585 eV
  energy  without entropy=     -613.68213585  energy(sigma->0) =     -613.68213585
  Edisp (eV):   -2.95292
  in kB      -2.59093    -2.22320    -2.93718    -0.16641     0.25001     0.05677
  external pressure =       -2.58 kB  Pullay stress =        0.00 kB
 VOLUME and BASIS-vectors are now :
 -----------------------------------------------------------------------------
  energy-cutoff  :      600.00
  volume of cell :      955.01
      direct lattice vectors                 reciprocal lattice vectors
     8.138129807  0.000410410 -0.007189651     0.122876756 -0.031829385 -0.003626830
     2.295514770  8.861069384  0.006346359    -0.000015212  0.112864855 -0.010776266
     0.718493637  1.264628202 13.244025724     0.000066712 -0.000071362  0.075508938
  length of vectors
     8.138132993  9.153577386 13.323653214     0.126984096  0.113378144  0.075509001

VASP's OUTCAR for polymorph S20, relaxed in r2SCAN+rVV10
  FREE ENERGIE OF THE ION-ELECTRON SYSTEM (eV)
  ---------------------------------------------------
  free  energy   TOTEN  =      -599.23547977 eV
  energy  without entropy=     -599.23547977  energy(sigma->0) =     -599.23547977
  in kB      -1.92535    -1.66955    -2.33653    -0.18284     0.25204     0.06425
  external pressure =       -1.98 kB  Pullay stress =        0.00 kB
 VOLUME and BASIS-vectors are now :
 -----------------------------------------------------------------------------
  energy-cutoff  :      600.00
  volume of cell :      947.47
      direct lattice vectors                 reciprocal lattice vectors
     8.105840588 -0.000838514 -0.000444019     0.123364325 -0.031927987 -0.003770653
     2.286875852  8.836325494 -0.001906466     0.000011120  0.113164025 -0.010705030
     0.728119612  1.251200435 13.227330661     0.000004143  0.000015239  0.075599374
  length of vectors
     8.105840643  9.127456000 13.306311928     0.127484787  0.113669232  0.075599376

VASP's OUTCAR for polymorph S19, relaxed in r2SCAN+D3(BJ)
  FREE ENERGIE OF THE ION-ELECTRON SYSTEM (eV)
  ---------------------------------------------------
  free  energy   TOTEN  =      -614.40743608 eV
  energy  without entropy=     -614.40743608  energy(sigma->0) =     -614.40743608
 Edisp (eV)   -3.69641
  in kB      -4.29759    -3.62581    -4.44006    -0.23929     0.25509    -0.25005
  external pressure =       -4.12 kB  Pullay stress =        0.00 kB
 VOLUME and BASIS-vectors are now :
 -----------------------------------------------------------------------------
  energy-cutoff  :      600.00
  volume of cell :      951.75
      direct lattice vectors                 reciprocal lattice vectors
     8.105551954  0.000996258 -0.001580175     0.123375264 -0.033466635 -0.005526266
     2.397457958  8.838624108 -0.002171269    -0.000016046  0.113141438 -0.010974036
     0.944622601  1.288678972 13.284796686     0.000014672  0.000014511  0.075271565
  length of vectors
     8.105552169  9.158006634 13.380539164     0.127953159  0.113672401  0.075271568

VASP's OUTCAR for polymorph S19, relaxed in r2SCAN+D4
  FREE ENERGIE OF THE ION-ELECTRON SYSTEM (eV)
  ---------------------------------------------------
  free  energy   TOTEN  =      -613.67437298 eV
  energy  without entropy=     -613.67437298  energy(sigma->0) =     -613.67437298
  Edisp (eV):   -2.95144
  in kB      -1.72118    -1.14777    -2.03185    -0.24245     0.25089     0.03483
  external pressure =       -1.63 kB  Pullay stress =        0.00 kB
 VOLUME and BASIS-vectors are now :
 -----------------------------------------------------------------------------
  energy-cutoff  :      600.00
  volume of cell :      955.78
      direct lattice vectors                 reciprocal lattice vectors
     8.121038672  0.002441058 -0.005584548     0.123143273 -0.033435841 -0.005431862
     2.403614041  8.851754003  0.004245193    -0.000041569  0.112988553 -0.011061500
     0.940091277  1.302126520 13.297139528     0.000051731 -0.000050115  0.075205394
  length of vectors
     8.121040959  9.172291284 13.393775596     0.127717369  0.113528726  0.075205429

VASP's OUTCAR for polymorph S200, relaxed in r2SCAN+D3(BJ)
  FREE ENERGIE OF THE ION-ELECTRON SYSTEM (eV)
  ---------------------------------------------------
  free  energy   TOTEN  =      -614.07444296 eV
  energy  without entropy=     -614.07444296  energy(sigma->0) =     -614.07444296
 Edisp (eV)   -3.52647
  in kB      -3.83440    -3.34552    -2.83678     0.03051    -0.45033     0.27304
  external pressure =       -3.34 kB  Pullay stress =        0.00 kB
 VOLUME and BASIS-vectors are now :
 -----------------------------------------------------------------------------
  energy-cutoff  :      600.00
  volume of cell :      996.78
      direct lattice vectors                 reciprocal lattice vectors
     7.429173657 -0.002636985 -0.026842752     0.134507742 -0.027492463 -0.024070874
     1.778583119  8.674459052  0.031197503     0.000039277  0.115274542 -0.000453736
     2.778272212  0.059892345 15.456544203     0.000233515 -0.000280415  0.064656628
  length of vectors
     7.429222618  8.854974367 15.704366981     0.139382837  0.115275442  0.064657658

VASP's OUTCAR for polymorph S200, relaxed in r2SCAN+D4
  FREE ENERGIE OF THE ION-ELECTRON SYSTEM (eV)
  ---------------------------------------------------
  free  energy   TOTEN  =      -613.31835837 eV
  energy  without entropy=     -613.31835837  energy(sigma->0) =     -613.31835837
  Edisp (eV):   -2.76219
  in kB      -1.86352    -1.41692    -2.99164    -0.72571     0.98726    -0.83140
  external pressure =       -2.09 kB  Pullay stress =        0.00 kB
 VOLUME and BASIS-vectors are now :
 -----------------------------------------------------------------------------
  energy-cutoff  :      600.00
  volume of cell :     1009.81
      direct lattice vectors                 reciprocal lattice vectors
     7.460032911  0.019771749  0.016678807     0.134173920 -0.027400303 -0.023988951
     1.766445203  8.674384094 -0.027924180    -0.000304781  0.115342703 -0.000410877
     2.805469533  0.063053047 15.619406333    -0.000143819  0.000235467  0.064047801
  length of vectors
     7.460077757  8.852459987 15.869482953     0.139028368  0.115343837  0.064048396

VASP's OUTCAR for polymorph S200, relaxed in r2SCAN+rVV10
  FREE ENERGIE OF THE ION-ELECTRON SYSTEM (eV)
  ---------------------------------------------------
  free  energy   TOTEN  =      -598.89410600 eV
  energy  without entropy=     -598.89410600  energy(sigma->0) =     -598.89410600
  in kB      -2.94055    -3.20938    -3.10944     0.15574     0.00974    -0.11325
  external pressure =       -3.09 kB  Pullay stress =        0.00 kB
 VOLUME and BASIS-vectors are now :
 -----------------------------------------------------------------------------
  energy-cutoff  :      600.00
  volume of cell :      997.23
      direct lattice vectors                 reciprocal lattice vectors
     7.413511320  0.000000000  0.000000000     0.134888848 -0.026889891 -0.023795840
     1.732397233  8.690294191  0.000000000    -0.000000000  0.115070903 -0.000837503
     2.753069255  0.112656421 15.478714507    -0.000000000 -0.000000000  0.064604848
  length of vectors
     7.413511320  8.861287339 15.722044542     0.139586208  0.115073951  0.064604848

VASP's OUTCAR for Cs2ZnH4, relaxed in r2SCAN+D3(BJ)
  FREE ENERGIE OF THE ION-ELECTRON SYSTEM (eV)
  ---------------------------------------------------
  free  energy   TOTEN  =      -315.60076901 eV
  energy  without entropy=     -315.60076901  energy(sigma->0) =     -315.60076901
 Edisp (eV)   -1.56948
  in kB      -1.54480    -2.29216    -1.01139     0.00000     0.00000     0.00000
  external pressure =       -1.62 kB  Pullay stress =        0.00 kB
 VOLUME and BASIS-vectors are now :
 -----------------------------------------------------------------------------
  energy-cutoff  :      600.00
  volume of cell :      582.59
      direct lattice vectors                 reciprocal lattice vectors
     0.000000000 -6.266163792  0.000000000     0.000000000 -0.159587274  0.000000000
    -8.499946091  0.000000000  0.000000000    -0.117647805  0.000000000  0.000000000
     0.000000000  0.000000000-10.938134183     0.000000000  0.000000000 -0.091423270
  length of vectors
     6.266163792  8.499946091 10.938134183     0.159587274  0.117647805  0.091423270

VASP's OUTCAR for Cs2ZnH4, relaxed in r2SCAN+D4
  FREE ENERGIE OF THE ION-ELECTRON SYSTEM (eV)
  ---------------------------------------------------
  free  energy   TOTEN  =      -315.52641295 eV
  energy  without entropy=     -315.52641295  energy(sigma->0) =     -315.52641295
  Edisp (eV):   -1.49001
  in kB      -1.58871    -2.29986    -0.99077    -0.00000     0.00000     0.00000
  external pressure =       -1.63 kB  Pullay stress =        0.00 kB
 VOLUME and BASIS-vectors are now :
 -----------------------------------------------------------------------------
  energy-cutoff  :      600.00
  volume of cell :      584.90
      direct lattice vectors                 reciprocal lattice vectors
     0.000000000 -6.273901697  0.000000000    -0.000000000 -0.159390448 -0.000000000
    -8.511248778  0.000000000  0.000000000    -0.117491572 -0.000000000 -0.000000000
     0.000000000  0.000000000-10.953411099    -0.000000000 -0.000000000 -0.091295761
  length of vectors
     6.273901697  8.511248778 10.953411099     0.159390448  0.117491572  0.091295761

VASP's OUTCAR for Rb2ZnH4, relaxed in r2SCAN+D3(BJ)
  FREE ENERGIE OF THE ION-ELECTRON SYSTEM (eV)
  ---------------------------------------------------
  free  energy   TOTEN  =      -230.91741154 eV
  energy  without entropy=     -230.91741154  energy(sigma->0) =     -230.91741154
 Edisp (eV)   -1.67433
  in kB      -1.57830    -2.76279    -1.32082     0.00000     0.00000     0.00000
  external pressure =       -1.89 kB  Pullay stress =        0.00 kB
 VOLUME and BASIS-vectors are now :
 -----------------------------------------------------------------------------
  energy-cutoff  :      600.00
  volume of cell :      502.03
      direct lattice vectors                 reciprocal lattice vectors
     0.000000000 -5.971668112  0.000000000     0.000000000 -0.167457397  0.000000000
    -8.046176405  0.000000000  0.000000000    -0.124282634  0.000000000  0.000000000
     0.000000000  0.000000000-10.448305045     0.000000000  0.000000000 -0.095709304
  length of vectors
     5.971668112  8.046176405 10.448305045     0.167457397  0.124282634  0.095709304

VASP's OUTCAR for Rb2ZnH4, relaxed in r2SCAN+D4
  FREE ENERGIE OF THE ION-ELECTRON SYSTEM (eV)
  ---------------------------------------------------
  free  energy   TOTEN  =      -230.59355737 eV
  energy  without entropy=     -230.59355737  energy(sigma->0) =     -230.59355737
  Edisp (eV):   -1.33904
  in kB      -1.49200    -2.60650    -1.18473    -0.00000     0.00000     0.00000
  external pressure =       -1.76 kB  Pullay stress =        0.00 kB
 VOLUME and BASIS-vectors are now :
 -----------------------------------------------------------------------------
  energy-cutoff  :      600.00
  volume of cell :      506.41
      direct lattice vectors                 reciprocal lattice vectors
     0.000000000 -5.989816318  0.000000000    -0.000000000 -0.166950028 -0.000000000
    -8.069251621  0.000000000  0.000000000    -0.123927230 -0.000000000 -0.000000000
     0.000000000  0.000000000-10.477361140    -0.000000000 -0.000000000 -0.095443880
  length of vectors
     5.989816318  8.069251621 10.477361140     0.166950028  0.123927230  0.095443880

VASP's OUTCAR for Zn2Au, relaxed in r2SCAN+D3(BJ)
  FREE ENERGIE OF THE ION-ELECTRON SYSTEM (eV)
  ---------------------------------------------------
  free  energy   TOTEN  =      -275.90890130 eV
  energy  without entropy=     -275.89099904  energy(sigma->0) =     -275.89995017
 Edisp (eV)   -2.89606
  in kB       3.33623     5.21811     1.27303     0.00000     0.00000     0.00000
  external pressure =        3.28 kB  Pullay stress =        0.00 kB
 VOLUME and BASIS-vectors are now :
 -----------------------------------------------------------------------------
  energy-cutoff  :      600.00
  volume of cell :      180.74
      direct lattice vectors                 reciprocal lattice vectors
     0.000000000 -4.267645730  0.000000000    -0.000000000 -0.234321231 -0.000000000
    -5.096442949  0.000000000  0.000000000    -0.196215284 -0.000000000 -0.000000000
     0.000000000  0.000000000 -8.309796230    -0.000000000 -0.000000000 -0.120339894
  length of vectors
     4.267645730  5.096442949  8.309796230     0.234321231  0.196215284  0.120339894

VASP's OUTCAR for Zn2Au, relaxed in r2SCAN+D4
  FREE ENERGIE OF THE ION-ELECTRON SYSTEM (eV)
  ---------------------------------------------------
  free  energy   TOTEN  =      -274.96566502 eV
  energy  without entropy=     -274.94731222  energy(sigma->0) =     -274.95648862
  Edisp (eV):   -1.92332
  in kB      -0.04598    -3.36103    -4.62387     0.00000     0.00000     0.00000
  external pressure =       -2.68 kB  Pullay stress =        0.00 kB
 VOLUME and BASIS-vectors are now :
 -----------------------------------------------------------------------------
  energy-cutoff  :      600.00
  volume of cell :      183.25
      direct lattice vectors                 reciprocal lattice vectors
     0.000000000 -4.277986747  0.000000000    -0.000000000 -0.233754815 -0.000000000
    -5.139114878  0.000000000  0.000000000    -0.194586037 -0.000000000 -0.000000000
     0.000000000  0.000000000 -8.335200834    -0.000000000 -0.000000000 -0.119973114
  length of vectors
     4.277986747  5.139114878  8.335200834     0.233754815  0.194586037  0.119973114

VASP's OUTCAR for H, relaxed in r2SCAN+D3(BJ)
  FREE ENERGIE OF THE ION-ELECTRON SYSTEM (eV)
  ---------------------------------------------------
  free  energy   TOTEN  =       -13.84331767 eV
  energy  without entropy=      -13.84331767  energy(sigma->0) =      -13.84331767
 Edisp (eV)   -0.03548
  in kB      -3.76776    -3.68830    -3.80311     0.00000     0.00000     0.05755
  external pressure =       -3.75 kB  Pullay stress =        0.00 kB
 VOLUME and BASIS-vectors are now :
 -----------------------------------------------------------------------------
  energy-cutoff  :      600.00
  volume of cell :       51.07
      direct lattice vectors                 reciprocal lattice vectors
    -3.310329771 -0.000000000 -0.000764005    -0.302082303  0.000000000 -0.010418399
     0.114456716  0.000000000 -3.318681485     0.000069543 -0.000000000 -0.301322090
    -0.000000000 -4.649019782  0.000000000     0.000000000 -0.215099106  0.000000000
  length of vectors
     3.310329859  3.320654625  4.649019782     0.302261907  0.301322098  0.215099106

VASP's OUTCAR for H, relaxed in r2SCAN+D4
  FREE ENERGIE OF THE ION-ELECTRON SYSTEM (eV)
  ---------------------------------------------------
  free  energy   TOTEN  =       -13.83880093 eV
  energy  without entropy=      -13.83880093  energy(sigma->0) =      -13.83880093
  Edisp (eV):   -0.02967
  in kB      -3.77674    -3.75938    -3.76311     0.00000     0.00000    -0.01499
  external pressure =       -3.77 kB  Pullay stress =        0.00 kB
 VOLUME and BASIS-vectors are now :
 -----------------------------------------------------------------------------
  energy-cutoff  :      600.00
  volume of cell :       53.77
      direct lattice vectors                 reciprocal lattice vectors
    -3.365362821 -0.000000000 -0.000348719    -0.297143715  0.000000000 -0.010288959
     0.116789282  0.000000000 -3.372858327     0.000030722 -0.000000000 -0.296483373
    -0.000000000 -4.737383737  0.000000000     0.000000000 -0.211086974  0.000000000
  length of vectors
     3.365362839  3.374879706  4.737383737     0.297321796  0.296483374  0.211086974

VASP's OUTCAR for H2 gas, relaxed in r2SCAN+D3(BJ)
  FREE ENERGIE OF THE ION-ELECTRON SYSTEM (eV)
  ---------------------------------------------------
  free  energy   TOTEN  =        -6.90710176 eV
  energy  without entropy=       -6.90710176  energy(sigma->0) =       -6.90710176
 Edisp (eV)   -0.00060
  in kB      -0.06120    -0.06067    -0.05795     0.00000     0.00003     0.00007
  external pressure =       -0.06 kB  Pullay stress =        0.00 kB
 VOLUME and BASIS-vectors are now :
 -----------------------------------------------------------------------------
  energy-cutoff  :      600.00
  volume of cell :     1541.11
      direct lattice vectors                 reciprocal lattice vectors
    11.018440000  0.000000000  0.000000000     0.090756949 -0.000000000 -0.000000000
     0.000000000 11.334060000  0.000000000    -0.000000000  0.088229637 -0.000000000
     0.000000000  0.000000000 12.340380000     0.000000000 -0.000000000  0.081034782
  length of vectors
    11.018440000 11.334060000 12.340380000     0.090756949  0.088229637  0.081034782

VASP's OUTCAR for H2 gas, relaxed in r2SCAN+D4
  FREE ENERGIE OF THE ION-ELECTRON SYSTEM (eV)
  ---------------------------------------------------
  free  energy   TOTEN  =        -6.90701610 eV
  energy  without entropy=       -6.90701610  energy(sigma->0) =       -6.90701610
  Edisp (eV):   -0.00051
  in kB      -0.06120    -0.06067    -0.05812     0.00000     0.00004     0.00007
  external pressure =       -0.06 kB  Pullay stress =        0.00 kB
 VOLUME and BASIS-vectors are now :
 -----------------------------------------------------------------------------
  energy-cutoff  :      600.00
  volume of cell :     1541.11
      direct lattice vectors                 reciprocal lattice vectors
    11.018440000  0.000000000  0.000000000     0.090756949 -0.000000000 -0.000000000
     0.000000000 11.334060000  0.000000000    -0.000000000  0.088229637 -0.000000000
     0.000000000  0.000000000 12.340380000     0.000000000 -0.000000000  0.081034782
  length of vectors
    11.018440000 11.334060000 12.340380000     0.090756949  0.088229637  0.081034782

VASP's OUTCAR for H2 gas, relaxed in r2SCAN+rVV10
  FREE ENERGIE OF THE ION-ELECTRON SYSTEM (eV)
  ---------------------------------------------------
  free  energy   TOTEN  =        -6.8166206694 eV
  energy  without entropy=       -6.8166206694  energy(sigma->0) =       -6.81662067
  in kB       -0.0612487     -0.0607115     -0.0563294     -0.0000011     -0.0000455      0.0001158
  external PRESSURE =      -0.0594299 kB  Pullay stress =       0.0000000 kB
 VOLUME and BASIS-vectors are now :
 -----------------------------------------------------------------------------
  energy-cutoff  :      600.00
  volume of cell :     1541.11
      direct lattice vectors                 reciprocal lattice vectors
    11.018440000  0.000000000  0.000000000     0.090756949 -0.000000000 -0.000000000
     0.000000000 11.334060000  0.000000000     0.000000000  0.088229637 -0.000000000
     0.000000000  0.000000000 12.340380000     0.000000000 -0.000000000  0.081034782
  length of vectors
    11.018440000 11.334060000 12.340380000     0.090756949  0.088229637  0.081034782

VASP's OUTCAR for Zn3Au, relaxed in r2SCAN+D3(BJ)
  FREE ENERGIE OF THE ION-ELECTRON SYSTEM (eV)
  ---------------------------------------------------
  free  energy   TOTEN  =      -625.57823016 eV
  energy  without entropy=     -625.51626759  energy(sigma->0) =     -625.54724887
 Edisp (eV)   -7.42841
  in kB      -0.04365    -0.04365    -0.04365     0.00000    -0.00000     0.00000
  external pressure =       -0.04 kB  Pullay stress =        0.00 kB
 VOLUME and BASIS-vectors are now :
 -----------------------------------------------------------------------------
  energy-cutoff  :      600.00
  volume of cell :      474.55
      direct lattice vectors                 reciprocal lattice vectors
     7.800015961  0.000000000  0.000000000     0.128204866  0.000000000  0.000000000
     0.000000000  7.800015961  0.000000000     0.000000000  0.128204866  0.000000000
     0.000000000  0.000000000  7.800015961     0.000000000  0.000000000  0.128204866
  length of vectors
     7.800015961  7.800015961  7.800015961     0.128204866  0.128204866  0.128204866

VASP's OUTCAR for Zn3Au, relaxed in r2SCAN+D4
  FREE ENERGIE OF THE ION-ELECTRON SYSTEM (eV)
  ---------------------------------------------------
  free  energy   TOTEN  =      -623.11247163 eV
  energy  without entropy=     -623.07138200  energy(sigma->0) =     -623.09192681
  Edisp (eV):   -4.85063
  in kB       1.81646     1.81646     1.81646     0.00000    -0.00000     0.00000
  external pressure =        1.82 kB  Pullay stress =        0.00 kB
 VOLUME and BASIS-vectors are now :
 -----------------------------------------------------------------------------
  energy-cutoff  :      600.00
  volume of cell :      478.50
      direct lattice vectors                 reciprocal lattice vectors
     7.821559566 -0.000000000  0.000000000     0.127851740  0.000000000  0.000000000
     0.000000000  7.821559566  0.000000000     0.000000000  0.127851740 -0.000000000
     0.000000000  0.000000000  7.821559566    -0.000000000  0.000000000  0.127851740
  length of vectors
     7.821559566  7.821559566  7.821559566     0.127851740  0.127851740  0.127851740

VASP's OUTCAR for Zn3Au, relaxed in r2SCAN+rVV10
  FREE ENERGIE OF THE ION-ELECTRON SYSTEM (eV)
  ---------------------------------------------------
  free  energy   TOTEN  =      -604.9772119348 eV
  energy  without entropy=     -604.9357947800  energy(sigma->0) =     -604.95650336
  in kB        2.0896294      2.0896294      2.0896294      0.0000000     -0.0000000     -0.0000000
  external PRESSURE =       2.0896294 kB  Pullay stress =       0.0000000 kB
 VOLUME and BASIS-vectors are now :
 -----------------------------------------------------------------------------
  energy-cutoff  :      600.00
  volume of cell :      477.42
      direct lattice vectors                 reciprocal lattice vectors
     7.815657626  0.000000000  0.000000000     0.127948286  0.000000000  0.000000000
     0.000000000  7.815657626  0.000000000     0.000000000  0.127948286  0.000000000
     0.000000000  0.000000000  7.815657626     0.000000000  0.000000000  0.127948286
  length of vectors
     7.815657626  7.815657626  7.815657626     0.127948286  0.127948286  0.127948286

VASP's OUTCAR for Rb3ZnH5, relaxed in r2SCAN+D3(BJ)
  FREE ENERGIE OF THE ION-ELECTRON SYSTEM (eV)
  ---------------------------------------------------
  free  energy   TOTEN  =      -155.97055414 eV
  energy  without entropy=     -155.97055414  energy(sigma->0) =     -155.97055414
 Edisp (eV)   -1.08793
  in kB      -1.55642    -1.55642    -1.57182     0.00000     0.00000     0.00000
  external pressure =       -1.56 kB  Pullay stress =        0.00 kB
 VOLUME and BASIS-vectors are now :
 -----------------------------------------------------------------------------
  energy-cutoff  :      600.00
  volume of cell :      346.17
      direct lattice vectors                 reciprocal lattice vectors
    -7.745148257 -0.000000000  0.000000000    -0.129113087 -0.000000000 -0.086643742
    -0.000000000  7.745148257 -0.000000000    -0.000000000  0.129113087 -0.086643742
     3.872574129 -3.872574129 -5.770757223    -0.000000000 -0.000000000 -0.173287484
  length of vectors
     7.745148257  7.745148257  7.955834317     0.155490602  0.155490602  0.173287484

VASP's OUTCAR for Rb3ZnH5, relaxed in r2SCAN+D4
  FREE ENERGIE OF THE ION-ELECTRON SYSTEM (eV)
  ---------------------------------------------------
  free  energy   TOTEN  =      -155.76446309 eV
  energy  without entropy=     -155.76446309  energy(sigma->0) =     -155.76446309
  Edisp (eV):   -0.87514
  in kB      -1.29939    -1.29939    -1.31578     0.00000     0.00000    -0.00000
  external pressure =       -1.30 kB  Pullay stress =        0.00 kB
 VOLUME and BASIS-vectors are now :
 -----------------------------------------------------------------------------
  energy-cutoff  :      600.00
  volume of cell :      348.62
      direct lattice vectors                 reciprocal lattice vectors
    -7.766985246 -0.000000000  0.000000000    -0.128750084  0.000000000 -0.086521546
     0.000000000  7.766985246 -0.000000000    -0.000000000  0.128750084 -0.086521546
     3.883492623 -3.883492623 -5.778907376    -0.000000000  0.000000000 -0.173043092
  length of vectors
     7.766985246  7.766985246  7.972377335     0.155121120  0.155121120  0.173043092

VASP's OUTCAR for Rb3ZnH5, relaxed in r2SCAN+rVV10
  FREE ENERGIE OF THE ION-ELECTRON SYSTEM (eV)
  ---------------------------------------------------
  free  energy   TOTEN  =      -152.1338781199 eV
  energy  without entropy=     -152.1338781199  energy(sigma->0) =     -152.13387812
  in kB       -1.0430824     -1.0430824     -0.9718514      0.0000000      0.0000000     -0.0000000
  external PRESSURE =      -1.0193387 kB  Pullay stress =       0.0000000 kB
 VOLUME and BASIS-vectors are now :
 -----------------------------------------------------------------------------
  energy-cutoff  :      600.00
  volume of cell :      346.44
      direct lattice vectors                 reciprocal lattice vectors
    -7.746559346  0.000000000  0.000000000    -0.129089568  0.000000000 -0.086607610
     0.000000000  7.746559346  0.000000000    -0.000000000  0.129089568 -0.086607610
     3.873279673 -3.873279673 -5.773164734    -0.000000000  0.000000000 -0.173215220
  length of vectors
     7.746559346  7.746559346  7.958267519     0.155450940  0.155450940  0.173215220

VASP's OUTCAR for Cs, relaxed in r2SCAN+D3(BJ)
  FREE ENERGIE OF THE ION-ELECTRON SYSTEM (eV)
  ---------------------------------------------------
  free  energy   TOTEN  =       -26.73470550 eV
  energy  without entropy=      -26.72819792  energy(sigma->0) =      -26.73145171
 Edisp (eV)   -0.03995
  in kB       0.07877     0.07877     0.07877    -0.00000    -0.00000    -0.00000
  external pressure =        0.08 kB  Pullay stress =        0.00 kB
 VOLUME and BASIS-vectors are now :
 -----------------------------------------------------------------------------
  energy-cutoff  :      600.00
  volume of cell :      118.58
      direct lattice vectors                 reciprocal lattice vectors
    -3.094897034  3.094897034  3.094897034     0.000000000  0.161556263  0.161556263
     3.094897034 -3.094897034  3.094897034     0.161556263  0.000000000  0.161556263
     3.094897034  3.094897034 -3.094897034     0.161556263  0.161556263  0.000000000
  length of vectors
     5.360518907  5.360518907  5.360518907     0.228475059  0.228475059  0.228475059

VASP's OUTCAR for Cs, relaxed in r2SCAN+D4
  FREE ENERGIE OF THE ION-ELECTRON SYSTEM (eV)
  ---------------------------------------------------
  free  energy   TOTEN  =       -26.71212819 eV
  energy  without entropy=      -26.70544469  energy(sigma->0) =      -26.70878644
  Edisp (eV):   -0.01674
  in kB       0.09725     0.09725     0.09725    -0.00000    -0.00000    -0.00000
  external pressure =        0.10 kB  Pullay stress =        0.00 kB
 VOLUME and BASIS-vectors are now :
 -----------------------------------------------------------------------------
  energy-cutoff  :      600.00
  volume of cell :      120.40
      direct lattice vectors                 reciprocal lattice vectors
    -3.110716973  3.110716973  3.110716973     0.000000000  0.160734649  0.160734649
     3.110716973 -3.110716973  3.110716973     0.160734649  0.000000000  0.160734649
     3.110716973  3.110716973 -3.110716973     0.160734649  0.160734649  0.000000000
  length of vectors
     5.387919846  5.387919846  5.387919846     0.227313120  0.227313120  0.227313120

VASP's OUTCAR for Cs, relaxed in r2SCAN+rVV10
  FREE ENERGIE OF THE ION-ELECTRON SYSTEM (eV)
  ---------------------------------------------------
  free  energy   TOTEN  =       -26.2494122556 eV
  energy  without entropy=      -26.2431686671  energy(sigma->0) =      -26.24629046
  in kB        0.1081412      0.1081412      0.1081412      0.0000000      0.0000000      0.0000000
  external PRESSURE =       0.1081412 kB  Pullay stress =       0.0000000 kB
 VOLUME and BASIS-vectors are now :
 -----------------------------------------------------------------------------
  energy-cutoff  :      600.00
  volume of cell :      115.85
      direct lattice vectors                 reciprocal lattice vectors
    -3.071006477  3.071006477  3.071006477    -0.000000000  0.162813072  0.162813072
     3.071006477 -3.071006477  3.071006477     0.162813072 -0.000000000  0.162813072
     3.071006477  3.071006477 -3.071006477     0.162813072  0.162813072 -0.000000000
  length of vectors
     5.319139249  5.319139249  5.319139249     0.230252455  0.230252455  0.230252455

VASP's OUTCAR for Cs3Rb8, relaxed in r2SCAN+D3(BJ)
  FREE ENERGIE OF THE ION-ELECTRON SYSTEM (eV)
  ---------------------------------------------------
  free  energy   TOTEN  =      -209.85040318 eV
  energy  without entropy=     -209.79815373  energy(sigma->0) =     -209.82427846
 Edisp (eV)   -0.48726
  in kB       0.16703    -0.37062    -0.07832    -0.00000     0.00000     0.35987
  external pressure =       -0.09 kB  Pullay stress =        0.00 kB
 VOLUME and BASIS-vectors are now :
 -----------------------------------------------------------------------------
  energy-cutoff  :      600.00
  volume of cell :     1091.15
      direct lattice vectors                 reciprocal lattice vectors
    -0.000000000 -6.374564668  0.000000000    -0.057225869 -0.156873458 -0.017939009
    -8.625130440  3.187282334 -0.357846875    -0.116542309  0.000000000  0.014510719
    -2.483825696  3.187282334-19.948755862     0.002090572 -0.000000000 -0.050388737
  length of vectors
     6.374564668  9.202157256 20.353894448     0.167946092  0.117442202  0.050432086

VASP's OUTCAR for Cs3Rb8, relaxed in r2SCAN+D4
  FREE ENERGIE OF THE ION-ELECTRON SYSTEM (eV)
  ---------------------------------------------------
  free  energy   TOTEN  =      -209.56924764 eV
  energy  without entropy=     -209.50586194  energy(sigma->0) =     -209.53755479
  Edisp (eV):   -0.21470
  in kB      -0.03212     0.16501    -0.19606    -0.00000    -0.00000    -0.37814
  external pressure =       -0.02 kB  Pullay stress =        0.00 kB
 VOLUME and BASIS-vectors are now :
 -----------------------------------------------------------------------------
  energy-cutoff  :      600.00
  volume of cell :     1104.41
      direct lattice vectors                 reciprocal lattice vectors
    -0.000000000 -8.116407659 -0.000000000    -0.057202077 -0.123207217 -0.010284410
    -8.584732578  4.058203830 -0.868836168    -0.114404154  0.000000000 -0.020568820
     2.798828001 -0.000000000-15.567132457     0.006385149  0.000000000 -0.063089915
  length of vectors
     8.116407659  9.535278079 15.816733263     0.136227255  0.116238491  0.063412203

VASP's OUTCAR for Cs3Rb8, relaxed in r2SCAN+rVV10
  FREE ENERGIE OF THE ION-ELECTRON SYSTEM (eV)
  ---------------------------------------------------
  free  energy   TOTEN  =      -205.68010407 eV
  energy  without entropy=     -205.62427603  energy(sigma->0) =     -205.65219005
  in kB      -0.20393     0.20883    -0.52146     0.00000     0.00000     0.28057
  external pressure =       -0.17 kB  Pullay stress =        0.00 kB
 VOLUME and BASIS-vectors are now :
 -----------------------------------------------------------------------------
  energy-cutoff  :      600.00
  volume of cell :     1087.37
      direct lattice vectors                 reciprocal lattice vectors
     0.000000000 -7.075980176 -0.000000000    -0.062626369 -0.141323177 -0.018769356
    -8.082627635  3.537990088  0.329559763    -0.123108155 -0.000000000  0.015058348
    -2.314027018  3.537990088-18.918117934    -0.002144584  0.000000000 -0.052597059
  length of vectors
     7.075980176  8.829204550 19.384717719     0.155713170  0.124025689  0.052640763

VASP's OUTCAR for CsRb2, relaxed in r2SCAN+D3(BJ)
  FREE ENERGIE OF THE ION-ELECTRON SYSTEM (eV)
  ---------------------------------------------------
  free  energy   TOTEN  =      -236.48684945 eV
  energy  without entropy=     -236.42819548  energy(sigma->0) =     -236.45752246
 Edisp (eV)   -0.50633
  in kB       0.40906     0.40906    -1.02465    -0.00000     0.00000     0.00000
  external pressure =       -0.07 kB  Pullay stress =        0.00 kB
 VOLUME and BASIS-vectors are now :
 -----------------------------------------------------------------------------
  energy-cutoff  :      600.00
  volume of cell :     1251.96
      direct lattice vectors                 reciprocal lattice vectors
     9.319171745 -0.000000000  0.000000000     0.107305673  0.061952959 -0.000000000
    -4.659585872  8.070639473  0.000000000     0.000000000  0.123905919 -0.000000000
     0.000000000  0.000000000 16.645758046    -0.000000000 -0.000000000  0.060075366
  length of vectors
     9.319171745  9.319171745 16.645758046     0.123905919  0.123905919  0.060075366

VASP's OUTCAR for CsRb2, relaxed in r2SCAN+D4
  FREE ENERGIE OF THE ION-ELECTRON SYSTEM (eV)
  ---------------------------------------------------
  free  energy   TOTEN  =      -236.21006269 eV
  energy  without entropy=     -236.15099450  energy(sigma->0) =     -236.18052859
  Edisp (eV):   -0.22154
  in kB       0.35328     0.35328    -0.95087     0.00000     0.00000     0.00000
  external pressure =       -0.08 kB  Pullay stress =        0.00 kB
 VOLUME and BASIS-vectors are now :
 -----------------------------------------------------------------------------
  energy-cutoff  :      600.00
  volume of cell :     1272.38
      direct lattice vectors                 reciprocal lattice vectors
     9.379249579 -0.000000000  0.000000000     0.106618338  0.061556126 -0.000000000
    -4.689624790  8.122668404  0.000000000     0.000000000  0.123112252 -0.000000000
     0.000000000  0.000000000 16.701343991    -0.000000000 -0.000000000  0.059875421
  length of vectors
     9.379249579  9.379249579 16.701343991     0.123112252  0.123112252  0.059875421

VASP's OUTCAR for CsRb2, relaxed in r2SCAN+rVV10
  FREE ENERGIE OF THE ION-ELECTRON SYSTEM (eV)
  ---------------------------------------------------
  free  energy   TOTEN  =      -231.8233376231 eV
  energy  without entropy=     -231.7649090497  energy(sigma->0) =     -231.79412334
  in kB        0.3491998      0.3491998     -1.1772264      0.0000000     -0.0000000      0.0000000
  external PRESSURE =      -0.1596090 kB  Pullay stress =       0.0000000 kB
 VOLUME and BASIS-vectors are now :
 -----------------------------------------------------------------------------
  energy-cutoff  :      600.00
  volume of cell :     1245.70
      direct lattice vectors                 reciprocal lattice vectors
     9.296138632  0.000000000  0.000000000     0.107571546  0.062106461  0.000000000
    -4.648069316  8.050692212  0.000000000    -0.000000000  0.124212922  0.000000000
     0.000000000  0.000000000 16.644759096     0.000000000  0.000000000  0.060078971
  length of vectors
     9.296138632  9.296138632 16.644759096     0.124212922  0.124212922  0.060078971
